# A search for the voltage window for S43: K2CrPdO5

Its self-consistent runs, the preliminary ones and those for corrections included. Energies and band edges depend on the cutoff and k-points, and different programs and functionals share no zero
| Program | Functional | Cutoff (eV) | Cell | Å³/atom | k-points | Energy (eV) | Pressure (GPa) | Largest force (eV/Å) |
| --- | --- | --- | --- | --- | --- | --- | --- | --- |
| VASP | r2scan+rvv10 (spin) | 500 | Pd2O2 | 12.539 | 18 | −56.13627 |  | 0.0000 |
| VASP | r2scan+rvv10 | 600 | Pd2O2 | 12.369 | 24 | −56.15381 | 0.167 | 0.0000 |
| VASP | r2scan+rvv10 (spin) | 500 | Pd2O2 | 12.369 | 40 | −56.13822 |  | 0.0000 |
| VASP | r2scan+rvv10 | 500 | Pd2O2 | 12.369 | 40 | −56.13822 |  | 0.0000 |
| VASP | r2scan+rvv10 (spin) | 500 | Pd4O4 | 12.369 | 20 | −112.27782 |  | 0.0000 |
| VASP | r2scan+rvv10 | 600 | Pd2O2 | 12.369 | 216 | −56.14972 | 0.126 | 0.0000 |
| VASP | r2scan+rvv10 (spin) | 500 | K8Cr4O16 | 16.925 | 6 | −284.39742 |  | 0.3040 |
| VASP | r2scan+rvv10 | 600 | K8Cr4O16 | 15.991 | 5 | −284.65547 | 0.025 | 0.0145 |
| VASP | r2scan+rvv10 | 600 | K8Cr4O16 | 15.991 | 16 | −284.65645 | −0.056 | 0.0129 |
| VASP | r2scan+rvv10 (spin) | 500 | K2Pd3O4 | 14.009 | 12 | −111.48929 |  | 0.1395 |
| VASP | r2scan+rvv10 | 600 | K2Pd3O4 | 13.635 | 12 | −111.54148 | 0.053 | 0.0065 |
| VASP | r2scan+rvv10 | 600 | K2Pd3O4 | 13.635 | 42 | −111.54228 | 0.062 | 0.0025 |
| VASP | r2scan+rvv10 | 600 | K2Pd3O4 | 13.635 | 40 | −111.54229 | 0.065 | 0.0041 |
| VASP | r2scan+rvv10 (spin) | 500 | O6Pd4 | 11.331 | 12 | −124.41727 |  | 0.1339 |
| VASP | r2scan+rvv10 (spin) | 600 | O6Pd4 | 11.257 | 20 | −124.47525 | 0.006 | 0.0080 |
| VASP | r2scan+rvv10 | 500 | O6Pd4 | 11.257 | 27 | −124.45287 |  | 0.0371 |
| VASP | r2scan+rvv10 (spin) | 500 | O6Pd4 | 11.257 | 27 | −124.46443 |  | 0.0154 |
| VASP | r2scan+rvv10 (spin) | 500 | O6Pd4 | 11.257 | 27 | −124.46441 |  | 0.0153 |
| VASP | r2scan+rvv10 (spin) | 500 | O6Pd4 | 11.257 | 39 | −124.46430 |  | 0.0157 |
| VASP | r2scan+rvv10 (spin) | 500 | O6Pd4 | 11.257 | 27 | −124.46441 |  | 0.0158 |
| VASP | r2scan+rvv10 (spin) | 500 | O6Pd4 | 11.257 | 27 | −124.46441 |  | 0.0154 |
| VASP | r2scan+rvv10 (spin) | 500 | O12Pd8 | 11.257 | 18 | −248.89578 |  | 0.0445 |
| VASP | r2scan+rvv10 (spin) | 500 | O6Pd4 | 11.257 | 33 | −124.44726 |  | 0.0427 |
| VASP | r2scan+rvv10 (spin) | 500 | O6Pd4 | 11.257 | 33 | −124.44727 |  | 0.0419 |
| VASP | r2scan+rvv10 (spin) | 600 | O6Pd4 | 11.257 | 80 | −124.48722 | −0.026 | 0.0216 |
| VASP | r2scan+rvv10 (spin) | 500 | K4Cr4O14 | 16.791 | 8 | −224.31419 |  | 0.4076 |
| VASP | r2scan+rvv10 | 600 | K4Cr4O14 | 15.516 | 6 | −224.60655 | 0.038 | 0.0200 |
| VASP | r2scan+rvv10 | 600 | K4Cr4O14 | 15.516 | 21 | −224.60678 | 0.022 | 0.0200 |
| VASP | r2scan+rvv10 (spin) | 500 | Pd2O4 | 10.492 | 20 | −68.25024 |  | 0.1609 |
| VASP | r2scan+rvv10 | 600 | Pd2O4 | 10.357 | 20 | −68.28384 | −0.029 | 0.0085 |
| VASP | r2scan+rvv10 | 600 | Pd2O4 | 10.357 | 84 | −68.28315 | −0.102 | 0.0099 |
| VASP | r2scan+rvv10 | 600 | Pd2O4 | 10.357 | 63 | −68.28325 | −0.104 | 0.0103 |
| VASP | r2scan+rvv10 (spin) | 500 | K8Cr8O28 | 16.521 | 6 | −448.78316 |  | 0.4429 |
| VASP | r2scan+rvv10 | 600 | K8Cr8O28 | 15.633 | 5 | −449.14123 | 0.032 | 0.0137 |
| VASP | r2scan+rvv10 | 600 | K8Cr8O28 | 15.633 | 18 | −449.13988 | −0.016 | 0.0111 |
